# The removal of an element for S1: MnAg2B12O21

Its self-consistent runs, the preliminary ones and those for corrections included. Energies and band edges depend on the cutoff and k-points, and different programs and functionals share no zero
| Program | Functional | Cutoff (eV) | Cell | Å³/atom | k-points | Energy (eV) | Pressure (GPa) | Largest force (eV/Å) |
| --- | --- | --- | --- | --- | --- | --- | --- | --- |
| VASP | r2scan+rvv10 (spin) | 500 | Mn1B12O21 | 10.658 | 6 | −301.56687 |  | 0.4186 |
| VASP | r2scan+rvv10 (spin) | 600 | Mn1B12O21 | 10.294 | 16 | −301.76130 | 0.006 | 0.0114 |
| VASP | r2scan+rvv10 | 500 | Mn1B12O21 | 10.294 | 13 | −299.18583 |  | 0.8142 |
| VASP | r2scan+rvv10 (spin) | 500 | Mn1B12O21 | 10.294 | 13 | −301.74130 |  | 0.0165 |
| VASP | r2scan+rvv10 (spin) | 500 | Mn1B12O21 | 11.747 | 11 | −298.39881 |  | 1.9222 |
| VASP | r2scan+rvv10 (spin) | 500 | Mn1B12O21 | 10.292 | 19 | −301.72699 |  | 0.5173 |
| VASP | r2scan+rvv10 (spin) | 500 | Mn1B12O21 | 10.294 | 11 | −301.68727 |  | 0.1723 |
| VASP | r2scan+rvv10 (spin) | 500 | Mn1B12O21 | 10.292 | 19 | −301.59434 |  | 0.6171 |
| VASP | r2scan+rvv10 (spin) | 600 | Mn1B12O21 | 10.294 | 34 | −301.71388 | 0.087 | 0.1917 |
| VASP | r2scan+rvv10 (spin) | 600 | Mn1B12O21 | 10.310 | 34 | −301.84342 | −0.001 | 0.0036 |
| VASP | r2scan+rvv10 (spin) | 600 | Mn1B12O21 | 10.309 | 42 | −301.84129 | −0.007 | 0.0059 |
| VASP | r2scan+rvv10 (spin) | 600 | Mn1B12O21 | 10.309 | 82 | −301.84237 | −0.010 | 0.0092 |
| VASP | r2scan+rvv10 (spin) | 500 | O8 | 12.975 | 12 | −45.84282 |  | 0.6843 |
| VASP | r2scan+rvv10 (spin) | 600 | O8 | 16.455 | 12 | −46.56322 | 0.073 | 0.0369 |
| VASP | r2scan+rvv10 (spin) | 600 | O8 | 16.382 | 9 | −46.56355 | 0.006 | 0.0039 |
| VASP | r2scan+rvv10 | 500 | O8 | 16.382 | 9 | −40.87446 |  | 0.2175 |
| VASP | r2scan+rvv10 (spin) | 500 | O8 | 16.382 | 9 | −46.54379 |  | 0.1064 |
| VASP | r2scan+rvv10 (spin) | 500 | O8 | 16.382 | 9 | −46.54180 |  | 0.0977 |
| VASP | r2scan+rvv10 (spin) | 500 | O16 | 16.382 | 9 | −93.07050 |  | 0.0945 |
| VASP | r2scan+rvv10 (spin) | 500 | O16 | 16.382 | 10 | −93.08611 |  | 0.0901 |
| VASP | r2scan+rvv10 (spin) | 600 | O8 | 16.382 | 26 | −46.56329 | −0.103 | 0.0045 |
| VASP | r2scan+rvv10 (spin) | 500 | O8 | 12.975 | 24 | −45.84319 |  | 0.6848 |
| VASP | r2scan+rvv10 (spin) | 500 | O8 | 12.975 | 24 | −46.15198 |  | 0.6853 |
| VASP | r2scan+rvv10 (spin) | 500 | O16 | 12.975 | 22 | −92.15458 |  | 0.7489 |
| VASP | r2scan+rvv10 (spin) | 500 | B6O9 | 9.215 | 12 | −134.32141 |  | 0.0608 |
| VASP | r2scan+rvv10 | 600 | B6O9 | 8.861 | 7 | −134.36670 | −0.094 | 0.0182 |
| VASP | r2scan+rvv10 | 600 | B6O9 | 8.861 | 28 | −134.36687 | −0.128 | 0.0183 |
| VASP | r2scan+rvv10 (spin) | 500 | Mn2O4 | 9.216 | 24 | −67.52365 |  | 0.0808 |
| VASP | r2scan+rvv10 (spin) | 600 | Mn2O4 | 9.145 | 24 | −67.55967 | 0.190 | 0.0027 |
| VASP | r2scan+rvv10 (spin) | 600 | Mn2O4 | 9.145 | 84 | −67.56318 | 0.190 | 0.0009 |
| VASP | r2scan+rvv10 | 500 | Mn2O4 | 9.145 | 36 | −64.30268 |  | 0.3755 |
| VASP | r2scan+rvv10 (spin) | 500 | Mn2O4 | 9.145 | 36 | −67.52875 |  | 0.0042 |
| VASP | r2scan+rvv10 (spin) | 500 | Mn2O4 | 9.145 | 36 | −67.63208 |  | 0.0850 |
| VASP | r2scan+rvv10 (spin) | 500 | Mn4O8 | 9.145 | 20 | −135.22481 |  | 0.2876 |
| VASP | r2scan+rvv10 (spin) | 500 | Mn2O4 | 9.145 | 40 | −67.52808 |  | 0.0040 |
| VASP | r2scan+rvv10 (spin) | 500 | Mn4O8 | 9.145 | 30 | −135.19733 |  | 0.1274 |
| VASP | r2scan+rvv10 (spin) | 500 | Mn2O4 | 9.145 | 39 | −67.52843 |  | 0.0042 |
| VASP | r2scan+rvv10 (spin) | 500 | Mn4O8 | 9.145 | 26 | −135.25944 |  | 0.0904 |
| VASP | r2scan+rvv10 (spin) | 500 | Mn4O8 | 9.145 | 36 | −135.24292 |  | 0.0985 |
| VASP | r2scan+rvv10 (spin) | 500 | Mn2O4 | 9.145 | 46 | −67.52791 |  | 0.0040 |
| VASP | r2scan+rvv10 (spin) | 600 | Mn4O8 | 9.107 | 8 | −135.30202 | 0.198 | 0.0148 |
| VASP | r2scan+rvv10 (spin) | 600 | Mn2O4 | 9.145 | 84 | −67.66625 | −1.633 | 0.0807 |
| VASP | r2scan+rvv10 (spin) | 600 | Mn1B12O21 | 10.310 | 34 | −301.84341 | −0.017 | 0.0040 |
